# Molecular dynamics: survival, melting and thermal motion: SrVPo3, polymorph S40

The nominal charges in SrVPo3 are Sr +2, V +4 and Po -2.

Heating polymorph S40 at 20 K/ps and zero pressure in the learned potential PET-MAD (120 atoms, classical nuclei, and no surface, so a crystal superheats); ± is the standard error over runs, or half the step between readings if larger; the potential learned r²SCAN, without spin, so all these values are for the compound with no moments
run   mean order stays under 0.25 (K)  all atoms flow (K)  run ended (K)
1     1512                             1512                1711, flowing
2     1433                             1433                1631, flowing
3     1552                             1592                1870, flowing
mean  1499 ± 35                        1512 ± 46

The melt less the crystal, both at 1070 K; ± is from five blocks of 4 ps in all, doubled for their correlation, and leaves out slower swings of the melt, which may not have settled in so short a run
enthalpy, the heat of melting (meV/atom)  77 ± 11
change of volume (Å³/atom)                4.31 ± 0.90

A slab of the crystal beside its melt, which began as a third of the box, 20 ps at each temperature after 2 ps of settling; the rise is between the run's first and last 3 ps, so it misses what melted sooner and can be small where the slab has gone; ± is from the enthalpy's scatter, allowing for its correlation; only growth shows that a run is below the melting point, since a slab can stand this long above it
T (K)  enthalpy's rise (% of the heat of melting)  slab's atoms still in place, steadiest element (%)  melt on the lattice (%)
870    -24 ± 7                                     98                                                  2 to 2
980    -37 ± 10                                    96                                                  2 to 1
1090   -26 ± 10                                    98                                                  2 to 2
1190   10 ± 8                                      81                                                  2 to 2
1300   5 ± 13                                      10                                                  1 to 1
1410   -16 ± 12                                    4                                                   2 to 1

Fixed temperatures, 25 ps each; ± is from five blocks, taken 1.5 times for their correlation; the enthalpy is from the crystal at rest; order is 1 at rest, and falls to 0 in a liquid but also where whole layers slide or groups turn; moves are over the last 20 ps, after settling; relaxed is the last frame at 0 K against the start
T set (K)  found (K)  enthalpy (meV/atom)  V (Å³/atom)     mean order  elements' order  atoms beyond 2 Å, 6 Å (%)  relaxed (meV/atom)
300        310        75.0 ± 2.7           33.145 ± 0.087  0.99        0.93 to 1.01     0, 0                       -5.9
500        495        127.2 ± 2.2          33.746 ± 0.114  0.96        0.92 to 0.97     0, 0                       -6.7
700        706        181.8 ± 5.1          34.128 ± 0.199  0.88        0.80 to 0.91     0, 0                       -12.2
900        901        247.1 ± 5.4          34.602 ± 0.137  0.80        0.72 to 0.86     1, 0                       -4.7
1100       1118       309.1 ± 7.6          35.091 ± 0.297  0.69        0.57 to 0.80     5, 0                       -1.8

In polymorph S40 the volume had not settled at fixed temperature: over the 10 ps in which it was averaged, it drifted by +3.6% at 1100 K. So that run's volume and enthalpy aren't equilibrium values, which the ± doesn't cover. The crystal's shorter run for comparison with its melt may be unsettled too, which the ± of the changes in enthalpy and volume on melting don't cover.

Straight lines through the runs set at 300 and 500 K, against the temperatures found
volume expansion (10⁻⁶/K)  97 ± 23
heat capacity (k/atom)     3.27 ± 0.22

Motion with no defects put in: the thermal factor B at 300 K, which is 8π² times an atom's variance along one direction, among those that kept to one site; and the moves from start to end of 20 ps at 1100 K; D is an upper limit where under two atoms went 6 Å
element  B (Å²)       atoms in B  atoms beyond 2 Å  beyond 6 Å  D (cm²/s)
V        1.43 ± 0.12  20          5 of 24           0           not resolved
Sr       1.35 ± 0.10  24          0 of 24           0           not resolved
Po       1.30 ± 0.10  72          1 of 72           0           not resolved

Wall time and hardware
Molecular dynamics (heating) in PET-MAD, 120 atoms, 84867 configurations: 26008 s on 16 CPU cores
Molecular dynamics (beside the melt) in PET-MAD, 120 to 360 atoms, 52330 configurations: 7729 s on 60 CPU cores
Molecular dynamics (fixed temperatures) in PET-MAD, 120 atoms, 42020 configurations: 14801 s on 16 CPU cores

This crystal is soft, and the box in these runs follows its stress slowly, which can hold a soft crystal together for so short a time. So its survival in the hotter runs, and the temperatures at which it lost its order or melted, may be overstated.


